# Phonons of S23 in DFT: Na2Cu4TeCl8

Calculated with VASP (r²SCAN+rVV10) and phonopy.

## The displacements

| Run | Atom | Displacement (Å) | Energy above the undisplaced cell (meV) | Restoring force over displacement (eV/Å²) | Electronic steps |
| --- | --- | --- | --- | --- | --- |
| 1 | Na 1 | −0.0112 0.0028 0.0163 | 0.32 | 1.279 | 17 |
| 2 | Na 1 | −0.0117 0.0092 −0.0134 | 0.43 | 1.839 | 17 |
| 3 | Na 1 | −0.0165 −0.0114 −0.0001 | 0.36 | 1.800 | 18 |
| 4 | Na 4 | −0.0112 0.0028 0.0163 | 0.37 | 1.698 | 16 |
| 5 | Na 4 | −0.0117 0.0092 −0.0134 | 0.32 | 1.931 | 16 |
| 6 | Na 4 | −0.0165 −0.0114 −0.0001 | 0.75 | 2.975 | 15 |
| 7 | Cl 7 | −0.0112 0.0028 0.0163 | 0.74 | 4.030 | 18 |
| 8 | Cl 7 | −0.0117 0.0092 −0.0134 | 1.07 | 5.429 | 16 |
| 9 | Cl 7 | −0.0165 −0.0114 −0.0001 | 0.70 | 4.558 | 18 |
| 10 | Cl 10 | −0.0112 0.0028 0.0163 | 0.62 | 3.061 | 18 |
| 11 | Cl 10 | −0.0117 0.0092 −0.0134 | 0.98 | 4.982 | 16 |
| 12 | Cl 10 | −0.0165 −0.0114 −0.0001 | 1.08 | 5.137 | 14 |
| 13 | Cl 13 | −0.0112 0.0028 0.0163 | 0.62 | 3.840 | 18 |
| 14 | Cl 13 | −0.0117 0.0092 −0.0134 | 0.24 | 1.520 | 16 |
| 15 | Cl 13 | −0.0165 −0.0114 −0.0001 | 0.53 | 2.798 | 18 |
| 16 | Cl 16 | −0.0112 0.0028 0.0163 | 0.29 | 1.459 | 16 |
| 17 | Cl 16 | −0.0117 0.0092 −0.0134 | 1.10 | 5.967 | 16 |
| 18 | Cl 16 | −0.0165 −0.0114 −0.0001 | 0.71 | 3.367 | 14 |
| 19 | Cl 19 | −0.0112 0.0028 0.0163 | 1.55 | 7.804 | 17 |
| 20 | Cl 19 | −0.0117 0.0092 −0.0134 | 0.55 | 2.762 | 16 |
| 21 | Cl 19 | −0.0165 −0.0114 −0.0001 | 1.36 | 7.069 | 17 |
| 22 | Cl 22 | −0.0112 0.0028 0.0163 | 0.28 | 1.809 | 17 |
| 23 | Cl 22 | −0.0117 0.0092 −0.0134 | 1.23 | 4.735 | 18 |
| 24 | Cl 22 | −0.0165 −0.0114 −0.0001 | 0.32 | 2.415 | 18 |
| 25 | Cl 25 | −0.0112 0.0028 0.0163 | 0.82 | 3.580 | 16 |
| 26 | Cl 25 | −0.0117 0.0092 −0.0134 | 0.86 | 4.317 | 17 |
| 27 | Cl 25 | −0.0165 −0.0114 −0.0001 | 0.29 | 1.947 | 14 |
| 28 | Cl 28 | −0.0112 0.0028 0.0163 | 1.60 | 7.920 | 14 |
| 29 | Cl 28 | −0.0117 0.0092 −0.0134 | 0.69 | 3.516 | 16 |
| 30 | Cl 28 | −0.0165 −0.0114 −0.0001 | 1.03 | 5.666 | 17 |
| 31 | Cu 31 | −0.0112 0.0028 0.0163 | 1.28 | 5.473 | 17 |
| 32 | Cu 31 | −0.0117 0.0092 −0.0134 | 0.25 | 1.511 | 17 |
| 33 | Cu 31 | −0.0165 −0.0114 −0.0001 | 1.87 | 8.196 | 16 |
| 34 | Cu 34 | −0.0112 0.0028 0.0163 | 0.87 | 4.130 | 18 |
| 35 | Cu 34 | −0.0117 0.0092 −0.0134 | 0.84 | 3.677 | 16 |
| 36 | Cu 34 | −0.0165 −0.0114 −0.0001 | 1.14 | 5.130 | 18 |
| 37 | Cu 37 | −0.0112 0.0028 0.0163 | 0.96 | 5.240 | 14 |
| 38 | Cu 37 | −0.0117 0.0092 −0.0134 | 0.55 | 2.887 | 18 |
| 39 | Cu 37 | −0.0165 −0.0114 −0.0001 | 0.70 | 4.399 | 17 |
| 40 | Cu 40 | −0.0112 0.0028 0.0163 | 0.65 | 2.650 | 17 |
| 41 | Cu 40 | −0.0117 0.0092 −0.0134 | 0.68 | 3.537 | 17 |
| 42 | Cu 40 | −0.0165 −0.0114 −0.0001 | 0.70 | 2.458 | 17 |
| 43 | Te 43 | −0.0112 0.0028 0.0163 | 1.44 | 7.258 | 18 |
| 44 | Te 43 | −0.0117 0.0092 −0.0134 | 1.55 | 7.953 | 18 |
| 45 | Te 43 | −0.0165 −0.0114 −0.0001 | 2.29 | 10.889 | 14 |
| 46 | Na 1 | 0.0112 −0.0028 −0.0163 | 0.39 | 2.025 | 18 |
| 47 | Na 1 | 0.0117 −0.0092 0.0134 | 0.36 | 1.931 | 17 |
| 48 | Na 1 | 0.0165 0.0114 0.0001 | 0.37 | 1.978 | 17 |
| 49 | Na 4 | 0.0112 −0.0028 −0.0163 | 0.35 | 1.501 | 16 |
| 50 | Na 4 | 0.0117 −0.0092 0.0134 | 0.30 | 1.637 | 17 |
| 51 | Na 4 | 0.0165 0.0114 0.0001 | 0.51 | 2.911 | 17 |
| 52 | Cl 7 | 0.0112 −0.0028 −0.0163 | 0.92 | 4.259 | 14 |
| 53 | Cl 7 | 0.0117 −0.0092 0.0134 | 1.09 | 5.336 | 17 |
| 54 | Cl 7 | 0.0165 0.0114 0.0001 | 1.12 | 4.470 | 16 |
| 55 | Cl 10 | 0.0112 −0.0028 −0.0163 | 0.64 | 3.179 | 18 |
| 56 | Cl 10 | 0.0117 −0.0092 0.0134 | 1.06 | 5.126 | 16 |
| 57 | Cl 10 | 0.0165 0.0114 0.0001 | 0.96 | 5.056 | 16 |
| 58 | Cl 13 | 0.0112 −0.0028 −0.0163 | 0.93 | 3.876 | 17 |
| 59 | Cl 13 | 0.0117 −0.0092 0.0134 | 0.38 | 1.571 | 18 |
| 60 | Cl 13 | 0.0165 0.0114 0.0001 | 0.58 | 2.676 | 16 |
| 61 | Cl 16 | 0.0112 −0.0028 −0.0163 | 0.29 | 1.405 | 16 |
| 62 | Cl 16 | 0.0117 −0.0092 0.0134 | 1.22 | 5.574 | 17 |
| 63 | Cl 16 | 0.0165 0.0114 0.0001 | 0.65 | 3.444 | 18 |
| 64 | Cl 19 | 0.0112 −0.0028 −0.0163 | 1.66 | 8.186 | 14 |
| 65 | Cl 19 | 0.0117 −0.0092 0.0134 | 0.57 | 2.746 | 17 |
| 66 | Cl 19 | 0.0165 0.0114 0.0001 | 1.40 | 6.707 | 16 |
| 67 | Cl 22 | 0.0112 −0.0028 −0.0163 | 0.45 | 1.767 | 16 |
| 68 | Cl 22 | 0.0117 −0.0092 0.0134 | 0.67 | 4.685 | 18 |
| 69 | Cl 22 | 0.0165 0.0114 0.0001 | 0.66 | 2.412 | 18 |
| 70 | Cl 25 | 0.0112 −0.0028 −0.0163 | 0.61 | 3.503 | 17 |
| 71 | Cl 25 | 0.0117 −0.0092 0.0134 | 0.94 | 4.620 | 17 |
| 72 | Cl 25 | 0.0165 0.0114 0.0001 | 0.48 | 1.908 | 16 |
| 73 | Cl 28 | 0.0112 −0.0028 −0.0163 | 1.52 | 7.720 | 18 |
| 74 | Cl 28 | 0.0117 −0.0092 0.0134 | 0.71 | 3.453 | 18 |
| 75 | Cl 28 | 0.0165 0.0114 0.0001 | 1.31 | 6.049 | 17 |
| 76 | Cu 31 | 0.0112 −0.0028 −0.0163 | 0.90 | 5.396 | 17 |
| 77 | Cu 31 | 0.0117 −0.0092 0.0134 | 0.40 | 1.630 | 18 |
| 78 | Cu 31 | 0.0165 0.0114 0.0001 | 1.43 | 8.249 | 18 |
| 79 | Cu 34 | 0.0112 −0.0028 −0.0163 | 0.84 | 4.417 | 14 |
| 80 | Cu 34 | 0.0117 −0.0092 0.0134 | 0.65 | 3.699 | 19 |
| 81 | Cu 34 | 0.0165 0.0114 0.0001 | 0.87 | 4.860 | 17 |
| 82 | Cu 37 | 0.0112 −0.0028 −0.0163 | 1.07 | 4.858 | 17 |
| 83 | Cu 37 | 0.0117 −0.0092 0.0134 | 0.61 | 2.828 | 17 |
| 84 | Cu 37 | 0.0165 0.0114 0.0001 | 1.13 | 4.716 | 16 |
| 85 | Cu 40 | 0.0112 −0.0028 −0.0163 | 0.39 | 2.506 | 18 |
| 86 | Cu 40 | 0.0117 −0.0092 0.0134 | 0.68 | 3.220 | 18 |
| 87 | Cu 40 | 0.0165 0.0114 0.0001 | 0.31 | 2.556 | 18 |
| 88 | Te 43 | 0.0112 −0.0028 −0.0163 | 1.46 | 7.201 | 16 |
| 89 | Te 43 | 0.0117 −0.0092 0.0134 | 1.69 | 8.182 | 18 |
| 90 | Te 43 | 0.0165 0.0114 0.0001 | 2.07 | 10.881 | 15 |

## The run that the report quotes

```
DAV:   8    -0.404718822784E+03    0.75781E-03   -0.67163E-03  5160   0.606E-01    0.267E-01
DAV:   9    -0.404718814962E+03    0.78218E-05   -0.25863E-03  5984   0.170E-01    0.161E-01
DAV:  10    -0.404718763181E+03    0.51781E-04   -0.43986E-04  4960   0.169E-01    0.122E-01
DAV:  11    -0.404718704962E+03    0.58219E-04   -0.11023E-04  4792   0.119E-01    0.827E-02
DAV:  12    -0.404718668471E+03    0.36491E-04   -0.55884E-05  5472   0.504E-02    0.522E-02
DAV:  13    -0.404718646529E+03    0.21942E-04   -0.18260E-05  4264   0.286E-02    0.324E-02
DAV:  14    -0.404718645419E+03    0.11101E-05   -0.12577E-05  3424   0.291E-02
   1 F= -.40471865E+03 E0= -.40471865E+03  d E =-.664547E-16
```

```
  FREE ENERGIE OF THE ION-ELECTRON SYSTEM (eV)
  ---------------------------------------------------
  free  energy   TOTEN  =      -404.71864542 eV

  energy  without entropy=     -404.71864542  energy(sigma->0) =     -404.71864542
 POSITION                                       TOTAL-FORCE (eV/Angst)
 -----------------------------------------------------------------------------------
    -11.64907      1.65983     -1.67753         0.006913      0.000032     -0.004862
     -4.69604      1.80811     -1.64974         0.003435     -0.003667      0.000094
    -12.32129     -3.42041      5.52209         0.003390     -0.004380     -0.004100
     -8.24401      3.15732     -2.99826        -0.002821      0.004537     -0.002028
    -10.90136     -3.32524     -3.03860         0.002041      0.005834      0.001415
     -8.91623     -1.92291      4.20136         0.003366      0.009806      0.002704
     -2.72446     -0.03902      2.19513        -0.018021     -0.013823     -0.002037
    -11.66262     -1.58964     -5.07262        -0.011382     -0.012215      0.001896
     -9.67749     -0.18731      2.16734        -0.007709     -0.007586     -0.000865
    -14.78095     -0.47494     -6.49184        -0.006484     -0.000922      0.001273
    -12.79582      0.92740      0.74812         0.000722      0.003312      0.001220
     -5.84279      1.07568      0.77590        -0.004246      0.001216      0.003285
     -6.32437     -1.19196      3.71268        -0.014048     -0.000802      0.001430
    -15.26253     -2.74258     -3.55507        -0.002917      0.007441      0.002739
    -13.27740     -1.34024      3.68489        -0.003620      0.006959      0.004828
    -10.02188      1.38369     -4.06252        -0.032145      0.004181     -0.015904
     -8.03674      2.78603      3.17744        -0.002401      0.003626     -0.003501
    -10.69410     -3.69654      3.13710        -0.001413      0.003236     -0.003066
    -13.89228      0.46076     -2.80237        -0.010947     -0.011068      0.009590
     -6.93925      0.60905     -2.77459        -0.002010     -0.004817      0.002846
    -14.56450     -4.61947      4.39725        -0.004167     -0.003924      0.001575
    -11.91212      4.38427     -0.08442         0.002488     -0.016187      0.009883
    -14.56948     -2.09830     -0.12476         0.000634     -0.016014      0.009451
     -7.61645     -1.95002     -0.09698        -0.014907     -0.022933      0.003261
     -9.05925      2.05909     -0.49401        -0.000250     -0.006419     -0.002376
    -11.71660     -4.42348     -0.53435         0.000626     -0.005603     -0.002769
    -16.01228      1.91081     -0.52180        -0.005277     -0.013790     -0.005605
    -17.68514     -1.17735     -1.54214        -0.001721     -0.004860     -0.000761
    -10.73211     -1.02907     -1.51435         0.000327     -0.007752      0.000756
     -8.74698      0.37327      5.72561        -0.005656     -0.010571      0.003256
    -15.52133     -0.86375     -2.01546         0.007028      0.008002     -0.005900
     -8.56830     -0.71547     -1.98767         0.002981      0.013780     -0.013338
     -6.58317      0.68687      5.25229         0.007572      0.007978     -0.008109
     -4.35315     -0.78835      0.72918        -0.023484     -0.046854      0.024730
    -18.25920     -1.08491      0.67360         0.007779     -0.000525      0.000035
    -11.30618     -0.93663      0.70139         0.005523      0.001677      0.001992
    -13.19748      0.24240     -4.94454        -0.041327     -0.054599      0.017801
    -11.21235      1.64473      2.29542        -0.009641     -0.005621      0.000899
     -4.25932      1.79302      2.32321        -0.007534     -0.008152     -0.000830
    -15.02956      0.07812      0.40945         0.008253      0.007120     -0.003233
     -8.07653      0.22640      0.43724         0.009874      0.010793     -0.000399
     -1.12350      0.37468      0.46502         0.003826      0.005208     -0.002205
     -5.60152     -2.72251      1.61861         0.157727      0.164793     -0.023925
     -9.88073      3.62313      1.63128        -0.000489      0.007286      0.000156
    -12.53809     -2.85944      1.59094         0.000108      0.006271     -0.001299
 -----------------------------------------------------------------------------------
    total drift:                                0.005097     -0.004230     -0.012184
```

## Frequencies at the wave vectors that the supercell holds, in THz

(−0.333, 0.333, −0.333): 1.08 1.28 1.47 1.60 1.71 1.80 1.88 2.01 2.13 2.32 2.37 2.49 2.69 2.74 2.87 3.03 3.10 3.23 3.39 3.66 3.78 3.90 4.12 4.30 4.43 4.72 4.85 5.03 5.11 5.30 5.36 5.55 5.68 5.74 5.86 6.23 6.52 6.74 6.85 7.03 7.28 7.40 7.76 8.33 9.13
